# More states and competing phases in DFT: CaAlSClO

DFT here is VASP in r²SCAN+rVV10.

CaAl2S2O2, as DFT relaxed it:
P1; a 7.411, b 7.555, c 8.978, α 88.8, β 78.1, γ 83.8
Ca 0.845 0.431 0.890
Ca 0.848 0.930 0.889
Ca 0.376 0.681 0.773
Ca 0.375 0.182 0.770
Al 0.931 0.171 0.242
Al 0.134 0.425 0.423
Al 0.225 0.014 0.417
Al 0.018 0.760 0.242
Al 0.636 0.919 0.420
Al 0.518 0.264 0.241
Al 0.429 0.673 0.240
Al 0.724 0.511 0.421
S 0.571 0.201 0.002
S 0.651 0.909 0.656
S 0.161 0.951 0.656
S 0.653 0.409 0.650
S 0.570 0.703 0.007
S 0.064 0.157 0.005
S 0.156 0.454 0.657
S 0.064 0.659 0.012
O 0.586 0.703 0.365
O 0.955 0.576 0.367
O 0.460 0.075 0.362
O 0.854 0.954 0.298
O 0.726 0.326 0.293
O 0.222 0.824 0.298
O 0.090 0.208 0.363
O 0.354 0.456 0.298
Ca has 6 S at 2.78–2.86 Å; Al has 4 S/O at 1.80–2.17 Å.

The relaxation of CaAl2S2O2 on the coarser k-mesh, printed by the script:
step   energy/eV  volume/Å³  force/(eV/Å)  pressure/GPa  cycles
   1  -280.23258    488.112        0.0744         0.356      10
   2  -280.17322    478.402        0.0836         1.621      11
   3   -280.2345    489.704        0.0242        -0.142      11
   4  -280.23611    488.955         0.005        -0.006      12

VASP's OSZICAR for CaAl2S2O2, on the final 3×3×3 k-mesh:
       N       E                     dE             d eps       ncg     rms          rms(c)
DAV:   1    -0.280287969151E+03   -0.28029E+03   -0.56237E+00  4536   0.112E+01    0.471E+00
DAV:   2    -0.280292764656E+03   -0.47955E-02   -0.40483E-01  5160   0.385E+00    0.386E+00
DAV:   3    -0.280284661692E+03    0.81030E-02   -0.73046E-02  5304   0.153E+00    0.265E+00
DAV:   4    -0.280286553809E+03   -0.18921E-02   -0.16887E-02  5272   0.811E-01    0.551E-01
DAV:   5    -0.280285683716E+03    0.87009E-03   -0.34687E-03  5072   0.317E-01    0.188E-01
DAV:   6    -0.280285788176E+03   -0.10446E-03   -0.21467E-03  5192   0.216E-01    0.104E-01
DAV:   7    -0.280285733653E+03    0.54522E-04   -0.48817E-04  5048   0.123E-01    0.416E-02
DAV:   8    -0.280285729336E+03    0.43171E-05   -0.38360E-05  3752   0.333E-02
   1 F= -.28028573E+03 E0= -.28028573E+03  d E =-.939456E-13

Ca3Al2S2Cl4O2, as DFT relaxed it:
P1; a 8.570, b 8.734, c 14.859, α 85.7, β 80.6, γ 83.5
Ca 0.638 0.029 0.211
Ca 0.770 0.151 0.654
Ca 0.368 0.372 0.773
Ca 0.128 0.892 0.253
Ca 0.546 0.515 0.049
Ca 0.570 0.974 0.931
Ca 0.241 0.383 0.294
Ca 0.379 0.808 0.653
Ca 0.840 0.534 0.762
Ca 0.659 0.581 0.347
Ca 0.114 0.685 0.974
Ca 0.977 0.178 0.985
Al 0.056 0.879 0.571
Al 0.479 0.990 0.428
Al 0.293 0.641 0.451
Al 0.738 0.791 0.523
Al 0.510 0.391 0.554
Al 0.961 0.501 0.453
Al 0.760 0.167 0.422
Al 0.199 0.237 0.588
S 0.404 0.814 0.340
S 0.107 0.033 0.672
S 0.826 0.814 0.655
S 0.270 0.167 0.445
S 0.936 0.952 0.445
S 0.912 0.344 0.347
S 0.581 0.539 0.655
S 0.974 0.397 0.595
Cl 0.478 0.033 0.755
Cl 0.573 0.809 0.095
Cl 0.682 0.272 0.823
Cl 0.315 0.128 0.198
Cl 0.893 0.915 0.918
Cl 0.643 0.193 0.041
Cl 0.245 0.960 0.983
Cl 0.307 0.404 0.966
Cl 0.065 0.298 0.817
Cl 0.941 0.117 0.167
Cl 0.165 0.655 0.786
Cl 0.852 0.767 0.240
Cl 0.579 0.674 0.879
Cl 0.225 0.623 0.150
Cl 0.558 0.405 0.228
Cl 0.878 0.494 0.011
O 0.637 0.080 0.362
O 0.548 0.885 0.522
O 0.661 0.238 0.525
O 0.147 0.562 0.404
O 0.348 0.318 0.626
O 0.794 0.633 0.458
O 0.458 0.506 0.460
O 0.220 0.746 0.547
Ca has 6 or 7 S/Cl/O at 2.27–3.20 Å; Al has 4 S/O at 1.72–2.42 Å.

The relaxation of Ca3Al2S2Cl4O2 on the coarser k-mesh, printed by the script:
step   energy/eV  volume/Å³  force/(eV/Å)  pressure/GPa  cycles
   1   -529.4184   1091.182        0.1275         0.193      10
   2  -529.37796   1069.492        0.1336         0.958      12
   3  -529.43123   1088.336        0.0256         0.053      14

VASP's OSZICAR for Ca3Al2S2Cl4O2, on the final 3×3×2 k-mesh:
       N       E                     dE             d eps       ncg     rms          rms(c)
DAV:   1    -0.529446410718E+03   -0.52945E+03   -0.10992E+01  6900   0.114E+01    0.616E+00
DAV:   2    -0.529452946943E+03   -0.65362E-02   -0.66024E-01  8295   0.426E+00    0.448E+00
DAV:   3    -0.529439408816E+03    0.13538E-01   -0.90376E-02  8310   0.116E+00    0.295E+00
DAV:   4    -0.529438846816E+03    0.56200E-03   -0.26236E-02  8370   0.838E-01    0.220E-01
DAV:   5    -0.529438857789E+03   -0.10973E-04   -0.59929E-03  7665   0.315E-01    0.208E-01
DAV:   6    -0.529438635255E+03    0.22253E-03   -0.15262E-03  7875   0.155E-01    0.137E-01
DAV:   7    -0.529438637092E+03   -0.18369E-05   -0.25169E-04  7440   0.781E-02    0.842E-02
DAV:   8    -0.529438612539E+03    0.24553E-04   -0.12195E-04  6975   0.363E-02    0.330E-02
DAV:   9    -0.529438612190E+03    0.34836E-06   -0.55875E-05  5685   0.432E-02
   1 F= -.52943861E+03 E0= -.52943861E+03  d E =-.156411E-33

Ca2AlSCl3O, as DFT relaxed it:
C2/m; a 12.504, b 5.463, c 11.561, α 90.0, β 98.3, γ 90.0
Ca 4i 0.731 0.500 0.202
Ca 4i 0.561 0.000 0.350
Al 4g 0.000 0.772 0.000
S 4i 0.936 0.500 0.120
Cl 4i 0.930 0.000 0.658
Cl 4i 0.637 0.000 0.581
Cl 4i 0.730 0.000 0.221
O 4i 0.907 0.000 0.941
Ca has 6 S/Cl/O at 2.21–2.90 Å; Al has 4 S/O at 1.77–2.26 Å.

The relaxation of Ca2AlSCl3O on the coarser k-mesh, printed by the script:
step   energy/eV  volume/Å³  force/(eV/Å)  pressure/GPa  cycles
   1  -163.42158    392.771        0.1919         0.095      10
   2  -163.41407    384.944        0.2014         0.727      13
   3  -163.42743    390.792        0.0119         0.013      14

VASP's OSZICAR for Ca2AlSCl3O, on the final 5×4×2 k-mesh:
       N       E                     dE             d eps       ncg     rms          rms(c)
DAV:   1    -0.163429598435E+03   -0.16343E+03   -0.32509E+00  5088   0.119E+01    0.346E+00
DAV:   2    -0.163431272574E+03   -0.16741E-02   -0.19019E-01  6056   0.337E+00    0.241E+00
DAV:   3    -0.163427567484E+03    0.37051E-02   -0.18181E-02  6112   0.832E-01    0.147E+00
DAV:   4    -0.163427503262E+03    0.64222E-04   -0.49542E-03  6232   0.377E-01    0.136E-01
DAV:   5    -0.163427533627E+03   -0.30365E-04   -0.36092E-04  5456   0.153E-01    0.421E-02
DAV:   6    -0.163427537718E+03   -0.40907E-05   -0.30713E-05  4984   0.331E-02
   1 F= -.16342754E+03 E0= -.16342754E+03  d E =-.240344E-15

CaSO4, as DFT relaxed it:
Cmcm; a 6.955, b 6.171, c 6.968, α 90.0, β 90.0, γ 90.0
Ca 4c 0.500 0.852 0.750
S 4c 0.500 0.349 0.750
O 8g 0.171 0.990 0.750
O 8f 0.500 0.795 0.081
Ca has 10 S/O at 2.33–3.10 Å; S–O contacts of 1.48 Å.

The relaxation of CaSO4 on the coarser k-mesh, printed by the script:
step   energy/eV  volume/Å³  force/(eV/Å)  pressure/GPa  cycles
   1  -114.43549     152.31        0.0868        -1.743       8
   2  -114.44682    149.284        0.0767        -0.313      11
   3  -114.44804    149.523        0.0032        -0.031       9

VASP's OSZICAR for CaSO4, on the final 5×5×4 k-mesh:
       N       E                     dE             d eps       ncg     rms          rms(c)
DAV:   1    -0.114447809664E+03   -0.11445E+03   -0.19166E+00  4564   0.167E+01    0.139E+00
DAV:   2    -0.114448494144E+03   -0.68448E-03   -0.18328E-01  5184   0.333E+00    0.125E+00
DAV:   3    -0.114447948285E+03    0.54586E-03   -0.16207E-02  5308   0.942E-01    0.105E+00
DAV:   4    -0.114448112851E+03   -0.16457E-03   -0.21844E-03  5376   0.477E-01    0.199E-01
DAV:   5    -0.114447832698E+03    0.28015E-03   -0.11314E-03  5360   0.205E-01    0.102E-01
DAV:   6    -0.114447845690E+03   -0.12991E-04   -0.24428E-04  5472   0.121E-01    0.417E-02
DAV:   7    -0.114447853763E+03   -0.80732E-05   -0.94911E-06  3728   0.288E-02    0.180E-02
DAV:   8    -0.114447854067E+03   -0.30412E-06   -0.16851E-06  2856   0.168E-02
   1 F= -.11444785E+03 E0= -.11444785E+03  d E =-.383437E-17

CaS2, as DFT relaxed it:
I4/mcm; a 5.889, b 5.889, c 7.139, α 90.0, β 90.0, γ 90.0
Ca 4a 0.000 0.000 0.250
S 8h 0.874 0.374 0.500
Ca has 8 S at 2.93 Å; S–S contacts of 2.10 Å.

The relaxation of CaS2 on the coarser k-mesh, printed by the script:
step  energy/eV  volume/Å³  force/(eV/Å)  pressure/GPa  cycles
   1  -64.36555    125.781        0.0368        -0.928       7
   2   -64.3712    123.281        0.0388         0.299      10
   3  -64.37182    123.785        0.0028         0.061      11

VASP's OSZICAR for CaS2, on the final 5×5×6 k-mesh:
       N       E                     dE             d eps       ncg     rms          rms(c)
DAV:   1    -0.643885234720E+02   -0.64389E+02   -0.14955E+00  5728   0.646E+00    0.175E+00
DAV:   2    -0.643726608832E+02    0.15863E-01   -0.92596E-02  6544   0.250E+00    0.143E+00
DAV:   3    -0.643721407304E+02    0.52015E-03   -0.18637E-02  6224   0.637E-01    0.477E-01
DAV:   4    -0.643722948344E+02   -0.15410E-03   -0.28837E-03  5880   0.324E-01    0.310E-01
DAV:   5    -0.643723012660E+02   -0.64315E-05   -0.24782E-04  5856   0.102E-01    0.108E-01
DAV:   6    -0.643722914233E+02    0.98426E-05   -0.28503E-05  6136   0.334E-02    0.290E-02
DAV:   7    -0.643722923114E+02   -0.88810E-06   -0.63735E-06  4504   0.138E-02
   1 F= -.64372292E+02 E0= -.64372292E+02  d E =-.262780E-17
